# Excerpts of the DFT runs: MnSnOF6

Calculated with VASP (r²SCAN+rVV10).

The nominal charges in MnSnOF6 are Mn +4, Sn +4, O -2 and F -1.

VASP, the last line of OSZICAR for every state that had DFT:
polymorph S3, state S2, 18 atoms: 1 F= -.17094962E+03 E0= -.17094962E+03  d E =-.100815E-12  mag=    12.0000
    E0 / atoms = -170.94962 / 18 = -9.49720 eV
polymorph S3, state S3, 18 atoms: 1 F= -.17094944E+03 E0= -.17094944E+03  d E =-.401817E-13  mag=    11.9988
    E0 / atoms = -170.94944 / 18 = -9.49719 eV
polymorph S4, state S4, 36 atoms: 1 F= -.34173087E+03 E0= -.34173087E+03  d E =-.776250E-52  mag=    23.9989
    E0 / atoms = -341.73087 / 36 = -9.49252 eV
polymorph S1, state S1, 36 atoms: 1 F= -.34169841E+03 E0= -.34169841E+03  d E =-.289021E-13  mag=    23.9990
    E0 / atoms = -341.69841 / 36 = -9.49162 eV
polymorph S6, state S6, 36 atoms: 1 F= -.34167720E+03 E0= -.34167720E+03  d E =-.507028E-15  mag=    23.9997
    E0 / atoms = -341.67720 / 36 = -9.49103 eV
polymorph S5, state S5, 36 atoms: 1 F= -.34167081E+03 E0= -.34167081E+03  d E =-.958377E-21  mag=    23.9996
    E0 / atoms = -341.67081 / 36 = -9.49086 eV
polymorph S8, state S8, 36 atoms: 1 F= -.34160947E+03 E0= -.34160947E+03  d E =-.100529E-60  mag=    23.9994
    E0 / atoms = -341.60947 / 36 = -9.48915 eV
polymorph S9, state S9, 36 atoms: 1 F= -.34158897E+03 E0= -.34158897E+03  d E =-.765120E-14  mag=    23.9990
    E0 / atoms = -341.58897 / 36 = -9.48858 eV
polymorph S7, state S7, 36 atoms: 1 F= -.34158212E+03 E0= -.34158212E+03  d E =-.244215E-13  mag=    23.9989
    E0 / atoms = -341.58212 / 36 = -9.48839 eV
polymorph S24, state S24, 36 atoms: 1 F= -.34134329E+03 E0= -.34134329E+03  d E =-.108499E-30  mag=    23.9986
    E0 / atoms = -341.34329 / 36 = -9.48176 eV
polymorph S62, state S62, 36 atoms: 1 F= -.34111861E+03 E0= -.34111861E+03  d E =-.103997E-22  mag=    23.9989
    E0 / atoms = -341.11861 / 36 = -9.47552 eV
polymorph S97, state S97, 18 atoms: 1 F= -.17046572E+03 E0= -.17046572E+03  d E =-.164237E-54  mag=    11.9998
    E0 / atoms = -170.46572 / 18 = -9.47032 eV
The same for the competing phases that are in no reaction up to 1200 K:
F2Mn, 6 atoms: 1 F= -.60763647E+02 E0= -.60763647E+02  d E =-.109134E-27  mag=    10.0000
    E0 / atoms = -60.76365 / 6 = -10.12727 eV
F2Mn (a lone molecule), 3 atoms: 1 F= -.27373478E+02 E0= -.27373478E+02  d E =-.502311E-32  mag=     5.0000
    E0 / atoms = -27.37348 / 3 = -9.12449 eV
F4Sn (a lone molecule), 5 atoms: 1 F= -.46725777E+02 E0= -.46725777E+02  d E =-.341350E-11
    E0 / atoms = -46.72578 / 5 = -9.34516 eV

VASP's OSZICAR for state S3:
       N       E                     dE             d eps       ncg     rms          rms(c)
DAV:   1     0.345616442755E+04    0.34562E+04   -0.70448E+04 28628   0.827E+03
DAV:   2     0.959612288158E+03   -0.24966E+04   -0.22816E+04 29520   0.215E+03
DAV:   3     0.226936027844E+02   -0.93692E+03   -0.87977E+03 29700   0.824E+02
DAV:   4    -0.200194967488E+03   -0.22289E+03   -0.21256E+03 29468   0.424E+02
DAV:   5    -0.240173417596E+03   -0.39978E+02   -0.38364E+02 30384   0.230E+02
DAV:   6    -0.245733793671E+03   -0.55604E+01   -0.54173E+01 30328   0.883E+01    0.554E+01
DAV:   7    -0.176078829161E+03    0.69655E+02   -0.16543E+02 29464   0.118E+02    0.434E+01
DAV:   8    -0.171853236285E+03    0.42256E+01   -0.75437E+01 29096   0.108E+02    0.504E+01
DAV:   9    -0.166098443370E+03    0.57548E+01   -0.74179E+01 28136   0.526E+01    0.328E+01
DAV:  10    -0.167134362618E+03   -0.10359E+01   -0.24922E+00 27480   0.270E+01    0.307E+01
DAV:  11    -0.168282767855E+03   -0.11484E+01   -0.50962E-01 29840   0.855E+00    0.286E+01
DAV:  12    -0.167030853727E+03    0.12519E+01   -0.13070E+01 26768   0.858E+01    0.247E+01
DAV:  13    -0.170903251327E+03   -0.38724E+01   -0.35222E+00 29000   0.305E+01    0.941E+00
DAV:  14    -0.170496766831E+03    0.40648E+00   -0.16473E+00 29040   0.185E+01    0.115E+01
DAV:  15    -0.170919303534E+03   -0.42254E+00   -0.33330E-01 29392   0.117E+01    0.513E+00
DAV:  16    -0.170936978235E+03   -0.17675E-01   -0.10587E-01 30024   0.511E+00    0.284E+00
DAV:  17    -0.170983418577E+03   -0.46440E-01   -0.21529E-02 28040   0.236E+00    0.151E+00
DAV:  18    -0.170971671086E+03    0.11747E-01   -0.18683E-02 29768   0.351E+00    0.625E-01
DAV:  19    -0.170966058049E+03    0.56130E-02   -0.69700E-03 30248   0.151E+00    0.520E-01
DAV:  20    -0.170964538654E+03    0.15194E-02   -0.10835E-03 30144   0.616E-01    0.457E-01
DAV:  21    -0.170961528518E+03    0.30101E-02   -0.58058E-04 26112   0.702E-01    0.405E-01
DAV:  22    -0.170953965734E+03    0.75628E-02   -0.54507E-03 29080   0.222E+00    0.275E-01
DAV:  23    -0.170951573395E+03    0.23923E-02   -0.39010E-03 29380   0.112E+00    0.172E-01
DAV:  24    -0.170950301248E+03    0.12721E-02   -0.12180E-03 29296   0.852E-01    0.113E-01
DAV:  25    -0.170949810973E+03    0.49027E-03   -0.70443E-04 30048   0.461E-01    0.121E-01
DAV:  26    -0.170949390325E+03    0.42065E-03   -0.99831E-04 27168   0.100E+00    0.439E-02
DAV:  27    -0.170949475682E+03   -0.85358E-04   -0.55857E-04 28124   0.266E-01    0.315E-02
DAV:  28    -0.170949454496E+03    0.21186E-04   -0.32240E-05 18760   0.116E-01    0.184E-02
DAV:  29    -0.170949443596E+03    0.10900E-04   -0.21977E-05 15356   0.118E-01    0.134E-02
DAV:  30    -0.170949444888E+03   -0.12912E-05   -0.17930E-05 14880   0.518E-02
   1 F= -.17094944E+03 E0= -.17094944E+03  d E =-.401817E-13  mag=    11.9988

VASP's OUTCAR for state S3, positions and forces, with the atoms in the order O O F F F F F F F F F F F F Mn Mn Sn Sn:
 POSITION                                       TOTAL-FORCE (eV/Angst)
 -----------------------------------------------------------------------------------
      4.01830      0.47182      2.48345        -0.003878      0.001471     -0.004587
      3.44570      0.43800      1.41986         0.003489     -0.000704      0.005185
      2.18911      1.41269      5.81987         0.002527     -0.001121      0.000472
      5.36403      2.84433      2.94885         0.001102     -0.000616      0.002924
      7.05512      3.69182      8.05299        -0.003303      0.001230      0.000032
      2.61423      3.01598      3.64362        -0.002182     -0.000847      0.000267
      6.04230      3.67095      5.50544         0.003216      0.001085      0.001018
      1.38739      0.51758      3.27840        -0.000075      0.002167      0.001509
      2.71632      1.15816      8.40588        -0.000209     -0.000421     -0.001724
      0.61204      0.48660      0.62821         0.000033      0.002066     -0.000378
      2.09016      2.81717      1.01211        -0.000765     -0.001127     -0.002446
      5.45626      1.42835      7.69157        -0.002611     -0.001272      0.000988
      4.83869      2.98113      0.31066         0.002156     -0.001353      0.000602
      4.92723      1.13343      5.10882         0.000523      0.000099      0.002179
      3.72691      3.72516      1.97134        -0.000025      0.000746     -0.003284
      3.82265      0.46691      6.76407         0.000233     -0.000520     -0.002798
      6.61134      2.10388      9.14053        -0.000451     -0.000538      0.011015
      6.49228      2.10403      4.38981         0.000221     -0.000344     -0.010975
 -----------------------------------------------------------------------------------
    total drift:                                0.001649     -0.000947     -0.002388
